# More states and competing phases in DFT: KTl2Zn12Ag6Au3F36

DFT here is VASP in r²SCAN+rVV10.

KZnF3, as DFT relaxed it:
Pm-3m; a 4.032, b 4.032, c 4.032, α 90.0, β 90.0, γ 90.0
K 1a 0.000 0.000 0.000
Zn 1b 0.500 0.500 0.500
F 3c 0.000 0.500 0.500
K has 12 F at 2.85 Å; Zn has 6 F at 2.02 Å.

The relaxation of KZnF3 on the coarser k-mesh, printed by the script:
step  energy/eV  volume/Å³  force/(eV/Å)  pressure/GPa  cycles
   1  -39.42423     66.034             0        -0.708       8
   2  -39.42586     65.527             0        -0.048      12

VASP's OSZICAR for KZnF3, on the final 6×6×6 k-mesh:
       N       E                     dE             d eps       ncg     rms          rms(c)
DAV:   1    -0.394516787270E+02   -0.39452E+02   -0.63454E-01  2720   0.157E+01    0.131E+00
DAV:   2    -0.394265227565E+02    0.25156E-01   -0.10884E-01  3008   0.100E+01    0.526E-01
DAV:   3    -0.394264749084E+02    0.47848E-04   -0.34799E-03  3008   0.572E-01    0.197E-01
DAV:   4    -0.394261663693E+02    0.30854E-03   -0.12175E-04  3120   0.239E-01    0.829E-02
DAV:   5    -0.394259174378E+02    0.24893E-03   -0.46548E-05  2912   0.602E-02    0.332E-02
DAV:   6    -0.394258854790E+02    0.31959E-04   -0.16979E-06  2288   0.403E-02    0.101E-02
DAV:   7    -0.394258797594E+02    0.57195E-05   -0.79284E-07  2048   0.243E-02    0.231E-03
DAV:   8    -0.394258805657E+02   -0.80621E-06   -0.36618E-07  1712   0.983E-03
   1 F= -.39425881E+02 E0= -.39425881E+02  d E =-.277065E-17

AgAu7, as DFT relaxed it:
Fm-3m; a 8.198, b 8.198, c 8.198, α 90.0, β 90.0, γ 90.0
Ag 4a 0.000 0.000 0.000
Au 24d 0.000 0.750 0.750
Au 4b 0.500 0.000 0.000
Ag has 12 neighbours at 2.90 Å; Au has 12 neighbours at 2.90 Å.

The relaxation of AgAu7 on the coarser k-mesh, printed by the script:
step   energy/eV  volume/Å³  force/(eV/Å)  pressure/GPa  cycles
   1   -364.7807    142.079             0        -3.927       9
   2  -364.82719    137.881             0          0.44      10
   3  -364.82777    138.293             0         0.064      10
   4   -364.9662    138.293             0        -0.583       9
   5   -364.9672    137.753             0         -0.01      12

VASP's OSZICAR for AgAu7, on the final 7×7×7 k-mesh:
       N       E                     dE             d eps       ncg     rms          rms(c)
DAV:   1    -0.365046591743E+03   -0.36505E+03   -0.37720E+00  5960   0.207E+01    0.110E+01
DAV:   2    -0.364975853191E+03    0.70739E-01   -0.24807E-01  7240   0.578E+00    0.738E+00
DAV:   3    -0.364975884388E+03   -0.31197E-04   -0.77478E-02  7024   0.238E+00    0.598E-01
DAV:   4    -0.364972468646E+03    0.34157E-02   -0.18156E-02  5984   0.212E+00    0.180E-01
DAV:   5    -0.364972555596E+03   -0.86950E-04   -0.12851E-03  6160   0.623E-01    0.843E-02
DAV:   6    -0.364972606649E+03   -0.51053E-04   -0.19907E-04  6088   0.189E-01    0.476E-02
DAV:   7    -0.364972619237E+03   -0.12588E-04   -0.33269E-05  5064   0.786E-02    0.166E-02
DAV:   8    -0.364972622464E+03   -0.32267E-05   -0.17065E-06  2600   0.253E-02    0.346E-03
DAV:   9    -0.364972622601E+03   -0.13728E-06   -0.17347E-06  2432   0.169E-02
   1 F= -.36497262E+03 E0= -.36496720E+03  d E =-.108376E-01

KTl2F7, as DFT relaxed it:
C2/m; a 14.128, b 7.936, c 11.790, α 90.0, β 124.9, γ 90.0
K 4i 0.236 0.000 0.478
K 4i 0.732 0.000 0.152
Tl 4h 0.000 0.239 0.500
Tl 4i 0.759 0.500 0.180
Tl 8j 0.000 0.262 0.819
F 8j 0.880 0.257 0.259
F 8j 0.896 0.268 0.580
F 4i 0.005 0.000 0.244
F 4i 0.896 0.500 0.748
F 4i 0.110 0.000 0.576
F 8j 0.666 0.669 0.001
F 4g 0.000 0.330 0.000
F 4i 0.893 0.500 0.410
F 8j 0.678 0.678 0.249
F 4i 0.117 0.500 0.886
K has 10 or 11 F at 2.58–3.07 Å; Tl has 8 F at 2.16–2.42 Å.

The relaxation of KTl2F7 on the coarser k-mesh, printed by the script:
step   energy/eV  volume/Å³  force/(eV/Å)  pressure/GPa  cycles
   1  -624.42553    549.792        0.0729        -0.996       8
   2  -624.46465    541.831        0.0155         0.048      10

VASP's OSZICAR for KTl2F7, on the final 4×4×3 k-mesh:
       N       E                     dE             d eps       ncg     rms          rms(c)
DAV:   1    -0.624533753847E+03   -0.62453E+03   -0.66488E+00 16448   0.177E+01    0.236E+00
DAV:   2    -0.624474932661E+03    0.58821E-01   -0.63357E-01 20032   0.613E+00    0.160E+00
DAV:   3    -0.624470357866E+03    0.45748E-02   -0.65970E-02 19672   0.174E+00    0.942E-01
DAV:   4    -0.624470646772E+03   -0.28891E-03   -0.99689E-03 17440   0.961E-01    0.252E-01
DAV:   5    -0.624470357363E+03    0.28941E-03   -0.30416E-03 19648   0.408E-01    0.151E-01
DAV:   6    -0.624470409811E+03   -0.52448E-04   -0.62248E-04 20536   0.154E-01    0.115E-01
DAV:   7    -0.624470410552E+03   -0.74121E-06   -0.20199E-04 16544   0.138E-01    0.535E-02
DAV:   8    -0.624470394635E+03    0.15917E-04   -0.35603E-05 10464   0.791E-02    0.184E-02
DAV:   9    -0.624470391449E+03    0.31860E-05   -0.28414E-05  9344   0.444E-02
   1 F= -.62447039E+03 E0= -.62447039E+03  d E =-.823233E-45

AgAu4, as DFT relaxed it:
I4/m; a 6.492, b 6.492, c 4.080, α 90.0, β 90.0, γ 90.0
Ag 2a 0.000 0.000 0.000
Au 8h 0.800 0.400 0.000
Ag has 12 neighbours at 2.89–2.90 Å; Au has 12 neighbours at 2.89–2.91 Å.

The relaxation of AgAu4 on the coarser k-mesh, printed by the script:
step   energy/eV  volume/Å³  force/(eV/Å)  pressure/GPa  cycles
   1  -216.69186     88.683        0.0615        -4.449       8
   2  -216.73569      85.62        0.0174         0.591      12
   3  -216.73648     85.929        0.0052         0.031      10
   4  -216.73695     85.987        0.0016        -0.141      11

VASP's OSZICAR for AgAu4, on the final 10×7×7 k-mesh:
       N       E                     dE             d eps       ncg     rms          rms(c)
DAV:   1    -0.216752858682E+03   -0.21675E+03   -0.21249E+00 49504   0.202E+01    0.837E+00
DAV:   2    -0.216709834755E+03    0.43024E-01   -0.14857E-01 55904   0.648E+00    0.533E+00
DAV:   3    -0.216709143749E+03    0.69101E-03   -0.43515E-02 55712   0.214E+00    0.978E-01
DAV:   4    -0.216707785670E+03    0.13581E-02   -0.65955E-03 42072   0.167E+00    0.174E-01
DAV:   5    -0.216707870445E+03   -0.84775E-04   -0.12945E-03 43768   0.780E-01    0.468E-02
DAV:   6    -0.216707904160E+03   -0.33716E-04   -0.37999E-04 55048   0.240E-01    0.272E-02
DAV:   7    -0.216707921167E+03   -0.17006E-04   -0.43159E-05 50448   0.108E-01    0.211E-02
DAV:   8    -0.216707919669E+03    0.14976E-05   -0.64539E-06 27904   0.466E-02
   1 F= -.21670792E+03 E0= -.21670458E+03  d E =-.667939E-02

AgAu8, as DFT relaxed it:
I4/mmm; a 8.664, b 8.664, c 4.130, α 90.0, β 90.0, γ 90.0
Ag 2a 0.000 0.000 0.000
Au 8i 0.833 0.500 0.500
Au 8h 0.834 0.166 0.500
Ag has 12 neighbours at 2.88–2.90 Å; Au has 12 neighbours at 2.87–2.92 Å.

The relaxation of AgAu8 on the coarser k-mesh, printed by the script:
step   energy/eV  volume/Å³  force/(eV/Å)  pressure/GPa  cycles
   1  -414.37498    159.812         0.053        -4.337       9
   2  -414.44695    155.419        0.0017         -0.47      11
   3  -414.44471    154.731        0.0091         0.336      10
   4  -414.45098    155.013        0.0018        -0.045      11

VASP's OSZICAR for AgAu8, on the final 9×6×6 k-mesh:
       N       E                     dE             d eps       ncg     rms          rms(c)
DAV:   1    -0.414516582075E+03   -0.41452E+03   -0.44333E+00 24992   0.187E+01    0.110E+01
DAV:   2    -0.414426578292E+03    0.90004E-01   -0.36238E-01 31144   0.771E+00    0.790E+00
DAV:   3    -0.414430218101E+03   -0.36398E-02   -0.11702E-01 32432   0.319E+00    0.729E-01
DAV:   4    -0.414425616600E+03    0.46015E-02   -0.14288E-02 29992   0.177E+00    0.129E-01
DAV:   5    -0.414425782450E+03   -0.16585E-03   -0.21486E-03 30312   0.527E-01    0.770E-02
DAV:   6    -0.414425833575E+03   -0.51126E-04   -0.16953E-04 31472   0.169E-01    0.377E-02
DAV:   7    -0.414425851816E+03   -0.18241E-04   -0.14446E-05 17096   0.557E-02    0.909E-03
DAV:   8    -0.414425853485E+03   -0.16689E-05   -0.33366E-06 11064   0.249E-02
   1 F= -.41442585E+03 E0= -.41441950E+03  d E =-.127040E-01

Ag3Au8, as DFT relaxed it:
C2/m; a 9.124, b 4.128, c 10.464, α 90.0, β 106.4, γ 90.0
Ag 2a 0.000 0.000 0.000
Ag 4i 0.909 0.000 0.364
Au 4i 0.727 0.000 0.091
Au 4i 0.045 0.500 0.817
Au 4i 0.318 0.500 0.728
Au 4i 0.136 0.500 0.455
Ag has 12 neighbours at 2.85–2.92 Å; Au has 12 neighbours at 2.86–2.92 Å.

The relaxation of Ag3Au8 on the coarser k-mesh, printed by the script:
step   energy/eV  volume/Å³  force/(eV/Å)  pressure/GPa  cycles
   1  -452.34793    194.888        0.0774        -4.349      10
   2  -452.43726    190.402        0.0252        -1.105      13
   3  -452.43824    188.027        0.0218         0.649      12
   4  -452.44721    188.762        0.0046         0.081      14
   5  -452.44718    189.117        0.0054        -0.058      11
   6  -452.44789    188.977        0.0025        -0.062      13
   7  -452.44783    188.841        0.0033         0.271      12
   8   -452.4479     188.98        0.0026         0.079      13
   9  -452.44791    188.994        0.0005         0.138      14
  10  -452.44562     189.53        0.0198        -0.488      13
  11  -452.44787    189.062        0.0039        -0.108      12
  12   -452.4479     189.03        0.0006         0.017      15

VASP's OSZICAR for Ag3Au8, on the final 9×8×4 k-mesh:
       N       E                     dE             d eps       ncg     rms          rms(c)
DAV:   1    -0.452448115531E+03   -0.45245E+03   -0.42683E+00 53805   0.161E+01    0.984E+00
DAV:   2    -0.452354917920E+03    0.93198E-01   -0.38034E-01 66152   0.644E+00    0.726E+00
DAV:   3    -0.452365164338E+03   -0.10246E-01   -0.17753E-01 67136   0.324E+00    0.797E-01
DAV:   4    -0.452353765341E+03    0.11399E-01   -0.47955E-02 60320   0.296E+00    0.210E-01
DAV:   5    -0.452354260443E+03   -0.49510E-03   -0.41381E-03 67438   0.713E-01    0.723E-02
DAV:   6    -0.452354329527E+03   -0.69083E-04   -0.19159E-04 70535   0.178E-01    0.314E-02
DAV:   7    -0.452354356846E+03   -0.27319E-04   -0.38421E-05 40717   0.985E-02    0.155E-02
DAV:   8    -0.452354365305E+03   -0.84586E-05   -0.49963E-06 22862   0.271E-02    0.752E-03
DAV:   9    -0.452354364900E+03    0.40481E-06   -0.24567E-06 21735   0.214E-02
   1 F= -.45235436E+03 E0= -.45234703E+03  d E =-.146777E-01

Ag3Au13, as DFT relaxed it:
Amm2; a 7.908, b 8.339, c 8.348, α 90.0, β 90.0, γ 90.0
Ag 4c 0.250 0.000 0.999
Ag 2a 0.000 0.000 0.751
Au 8f 0.249 0.250 0.750
Au 4c 0.250 0.000 0.501
Au 4d 0.000 0.749 0.500
Au 2a 0.000 0.000 0.248
Au 2b 0.500 0.000 0.752
Au 4e 0.500 0.749 0.500
Au 2b 0.500 0.000 0.249
Ag has 12 neighbours at 2.86–2.96 Å; Au has 12 neighbours at 2.86–2.96 Å.

The relaxation of Ag3Au13 on the coarser k-mesh, printed by the script:
step   energy/eV  volume/Å³  force/(eV/Å)  pressure/GPa  cycles
   1   -699.3069    283.317        0.0412        -3.778      10
   2  -699.39537    275.267        0.0196         0.011      19

VASP's OSZICAR for Ag3Au13, on the final 6×6×4 k-mesh:
       N       E                     dE             d eps       ncg     rms          rms(c)
DAV:   1    -0.699629011458E+03   -0.69963E+03   -0.64605E+00 20924   0.175E+01    0.129E+01
DAV:   2    -0.699487107772E+03    0.14190E+00   -0.54134E-01 24956   0.815E+00    0.955E+00
DAV:   3    -0.699502322196E+03   -0.15214E-01   -0.28832E-01 26428   0.369E+00    0.881E-01
DAV:   4    -0.699489034073E+03    0.13288E-01   -0.45434E-02 22956   0.264E+00    0.426E-01
DAV:   5    -0.699489755917E+03   -0.72184E-03   -0.73493E-03 26548   0.655E-01    0.122E-01
DAV:   6    -0.699489851188E+03   -0.95270E-04   -0.22753E-04 24180   0.186E-01    0.573E-02
DAV:   7    -0.699489886835E+03   -0.35647E-04   -0.67914E-05 16388   0.102E-01    0.192E-02
DAV:   8    -0.699489896911E+03   -0.10077E-04   -0.10258E-05  9004   0.294E-02    0.155E-02
DAV:   9    -0.699489896273E+03    0.63801E-06   -0.41484E-06  8212   0.247E-02
   1 F= -.69948990E+03 E0= -.69948298E+03  d E =-.138308E-01
